# Phonons of F3-1 in DFT: Ti2Si3Se9O

Calculated with VASP (r²SCAN+rVV10) and phonopy.

## The displacements

| Run | Atom | Displacement (Å) | Energy above the undisplaced cell (meV) | Restoring force over displacement (eV/Å²) | Electronic steps |
| --- | --- | --- | --- | --- | --- |
| 1 | O 1 | 0.0159 0.0121 −0.0000 | 3.46 | 16.533 | 13 |
| 2 | O 1 | −0.0016 0.0000 0.0199 | 7.55 | 38.139 | 13 |
| 3 | Si 4 | 0.0159 0.0121 −0.0000 | 4.94 | 23.352 | 13 |
| 4 | Si 4 | −0.0016 0.0000 0.0199 | 5.55 | 27.614 | 12 |
| 5 | Si 7 | 0.0159 0.0121 −0.0000 | 3.37 | 15.930 | 13 |
| 6 | Si 7 | −0.0016 0.0000 0.0199 | 2.62 | 13.067 | 13 |
| 7 | Si 10 | 0.0159 0.0121 −0.0000 | 3.95 | 18.811 | 13 |
| 8 | Si 10 | −0.0016 0.0000 0.0199 | 5.42 | 26.680 | 12 |
| 9 | Ti 13 | 0.0159 0.0121 −0.0000 | 1.97 | 9.988 | 13 |
| 10 | Ti 13 | −0.0016 0.0000 0.0199 | 2.64 | 13.656 | 13 |
| 11 | Ti 16 | 0.0159 0.0121 −0.0000 | 2.10 | 10.193 | 12 |
| 12 | Ti 16 | −0.0016 0.0000 0.0199 | 1.92 | 9.113 | 13 |
| 13 | Se 19 | 0.0159 0.0121 −0.0000 | 2.75 | 12.393 | 13 |
| 14 | Se 19 | −0.0016 0.0000 0.0199 | 0.63 | 3.251 | 13 |
| 15 | Se 22 | 0.0159 0.0121 −0.0000 | 2.15 | 8.993 | 13 |
| 16 | Se 22 | −0.0016 0.0000 0.0199 | 0.36 | 2.434 | 12 |
| 17 | Se 25 | 0.0159 0.0121 −0.0000 | 2.55 | 11.224 | 13 |
| 18 | Se 25 | −0.0016 0.0000 0.0199 | 0.83 | 4.377 | 13 |
| 19 | Se 28 | 0.0159 0.0121 −0.0000 | 2.25 | 9.185 | 13 |
| 20 | Se 28 | −0.0016 0.0000 0.0199 | 1.02 | 4.904 | 13 |
| 21 | Se 31 | 0.0159 0.0121 −0.0000 | 1.78 | 7.335 | 13 |
| 22 | Se 31 | −0.0016 0.0000 0.0199 | 2.71 | 13.587 | 13 |
| 23 | Se 34 | 0.0159 0.0121 −0.0000 | 2.40 | 11.298 | 13 |
| 24 | Se 34 | −0.0016 0.0000 0.0199 | 0.62 | 3.273 | 12 |
| 25 | Se 37 | 0.0159 0.0121 −0.0000 | 1.44 | 6.078 | 13 |
| 26 | Se 37 | −0.0016 0.0000 0.0199 | 2.73 | 13.086 | 12 |
| 27 | Se 40 | 0.0159 0.0121 −0.0000 | 1.98 | 9.040 | 13 |
| 28 | Se 40 | −0.0016 0.0000 0.0199 | 2.64 | 13.215 | 12 |
| 29 | Se 43 | 0.0159 0.0121 −0.0000 | 1.86 | 8.142 | 13 |
| 30 | Se 43 | −0.0016 0.0000 0.0199 | 1.71 | 8.591 | 12 |
| 31 | O 1 | −0.0159 −0.0121 0.0000 | 3.43 | 15.763 | 13 |
| 32 | O 1 | 0.0016 0.0000 −0.0199 | 7.33 | 36.283 | 12 |
| 33 | Si 4 | −0.0159 −0.0121 0.0000 | 4.80 | 23.195 | 13 |
| 34 | Si 4 | 0.0016 0.0000 −0.0199 | 5.51 | 27.695 | 13 |
| 35 | Si 7 | −0.0159 −0.0121 0.0000 | 3.52 | 16.357 | 13 |
| 36 | Si 7 | 0.0016 0.0000 −0.0199 | 2.79 | 13.971 | 12 |
| 37 | Si 10 | −0.0159 −0.0121 0.0000 | 4.14 | 19.472 | 13 |
| 38 | Si 10 | 0.0016 0.0000 −0.0199 | 5.81 | 29.499 | 13 |
| 39 | Ti 13 | −0.0159 −0.0121 0.0000 | 2.39 | 9.637 | 13 |
| 40 | Ti 13 | 0.0016 0.0000 −0.0199 | 3.01 | 14.631 | 12 |
| 41 | Ti 16 | −0.0159 −0.0121 0.0000 | 2.31 | 9.660 | 13 |
| 42 | Ti 16 | 0.0016 0.0000 −0.0199 | 1.79 | 9.442 | 12 |
| 43 | Se 19 | −0.0159 −0.0121 0.0000 | 2.49 | 11.627 | 13 |
| 44 | Se 19 | 0.0016 0.0000 −0.0199 | 0.65 | 3.193 | 12 |
| 45 | Se 22 | −0.0159 −0.0121 0.0000 | 2.00 | 9.596 | 12 |
| 46 | Se 22 | 0.0016 0.0000 −0.0199 | 0.60 | 2.392 | 12 |
| 47 | Se 25 | −0.0159 −0.0121 0.0000 | 2.24 | 10.541 | 13 |
| 48 | Se 25 | 0.0016 0.0000 −0.0199 | 0.90 | 4.289 | 12 |
| 49 | Se 28 | −0.0159 −0.0121 0.0000 | 1.96 | 9.737 | 12 |
| 50 | Se 28 | 0.0016 0.0000 −0.0199 | 0.98 | 5.139 | 13 |
| 51 | Se 31 | −0.0159 −0.0121 0.0000 | 1.55 | 7.138 | 13 |
| 52 | Se 31 | 0.0016 0.0000 −0.0199 | 2.53 | 12.658 | 12 |
| 53 | Se 34 | −0.0159 −0.0121 0.0000 | 2.70 | 12.000 | 13 |
| 54 | Se 34 | 0.0016 0.0000 −0.0199 | 0.70 | 3.308 | 12 |
| 55 | Se 37 | −0.0159 −0.0121 0.0000 | 1.38 | 5.853 | 12 |
| 56 | Se 37 | 0.0016 0.0000 −0.0199 | 2.33 | 12.210 | 12 |
| 57 | Se 40 | −0.0159 −0.0121 0.0000 | 2.11 | 9.229 | 13 |
| 58 | Se 40 | 0.0016 0.0000 −0.0199 | 2.50 | 12.503 | 13 |
| 59 | Se 43 | −0.0159 −0.0121 0.0000 | 1.90 | 8.450 | 13 |
| 60 | Se 43 | 0.0016 0.0000 −0.0199 | 1.64 | 8.129 | 13 |

## The run that the report quotes

```
DAV:   7    -0.612076705315E+03   -0.24117E-03   -0.16656E-02  4184   0.738E-01    0.196E-01
DAV:   8    -0.612076631318E+03    0.73998E-04   -0.28328E-03  4368   0.536E-01    0.148E-01
DAV:   9    -0.612076289084E+03    0.34223E-03   -0.88955E-04  4240   0.272E-01    0.508E-02
DAV:  10    -0.612076318559E+03   -0.29475E-04   -0.42315E-04  4264   0.113E-01    0.230E-02
DAV:  11    -0.612076326670E+03   -0.81111E-05   -0.99586E-05  4264   0.586E-02    0.118E-02
DAV:  12    -0.612076327783E+03   -0.11127E-05   -0.17122E-05  3512   0.315E-02    0.920E-03
DAV:  13    -0.612076326914E+03    0.86887E-06   -0.22790E-06  2144   0.215E-02
   1 F= -.61207633E+03 E0= -.61207633E+03  d E =-.172120E-11
```

```
  FREE ENERGIE OF THE ION-ELECTRON SYSTEM (eV)
  ---------------------------------------------------
  free  energy   TOTEN  =      -612.07632691 eV

  energy  without entropy=     -612.07632691  energy(sigma->0) =     -612.07632691
 POSITION                                       TOTAL-FORCE (eV/Angst)
 -----------------------------------------------------------------------------------
      0.03888      5.32744      1.96869         0.436832     -0.000000     -0.728721
      0.04051      1.77581      1.94876         0.010372      0.000507     -0.009663
      0.04051      8.87907      1.94876         0.010372     -0.000507     -0.009663
      1.32760      5.32744      0.97226        -0.245891      0.000000      0.223566
      1.32760      1.77581      0.97226        -0.013421     -0.008035      0.002010
      1.32760      8.87907      0.97226        -0.013421      0.008035      0.002010
      0.75687      5.32744      6.90666         0.013079     -0.000000     -0.019478
      0.75687      1.77581      6.90666        -0.000738      0.001471     -0.003253
      0.75687      8.87907      6.90666        -0.000738     -0.001471     -0.003253
     -0.48995      8.87907      3.51435        -0.009137     -0.009349      0.008876
     -0.48995      5.32744      3.51435        -0.119391      0.000000      0.404531
     -0.48995      1.77581      3.51435        -0.009137      0.009349      0.008876
      1.48576      3.55163     12.82593         0.022932     -0.008868      0.005385
     -5.54845      5.32745     12.82775         0.014296     -0.000000      0.006199
      1.48576      7.10326     12.82593         0.022932      0.008868      0.005385
      3.08112      5.32744     10.31789         0.009540     -0.000000     -0.011070
     -3.95309      7.10326     10.31970         0.009916      0.000604     -0.007225
     -3.95309      3.55163     10.31970         0.009916     -0.000604     -0.007225
      5.12077      5.32744      3.80097        -0.002962      0.000000      0.000496
     -1.91343      7.10326      3.80278        -0.016475      0.017598      0.014517
     -1.91343      3.55163      3.80278        -0.016475     -0.017598      0.014517
     -2.29032      8.87907     10.28235        -0.007176     -0.001117      0.005429
     -2.29032      5.32744     10.28235        -0.006233      0.000000      0.005882
     -2.29032      1.77581     10.28235        -0.007176      0.001117      0.005429
      6.41945      5.32744      7.41831        -0.007190      0.000000      0.001775
     -0.61475      7.10326      7.42013        -0.007627      0.001757      0.003276
     -0.61475      3.55163      7.42013        -0.007627     -0.001757      0.003276
      3.19903      5.32744     13.00695        -0.013086      0.000000     -0.001230
     -3.83517      7.10326     13.00876        -0.011820      0.002668     -0.001485
     -3.83517      3.55163     13.00876        -0.011820     -0.002668     -0.001485
     -0.45384      5.32744     13.31054        -0.035068      0.000000      0.025170
     -0.45384      1.77581     13.31054        -0.005802      0.001321     -0.002675
     -0.45384      8.87907     13.31054        -0.005802     -0.001321     -0.002675
      2.76159      3.55163      1.35742        -0.002677      0.009021      0.006466
     -4.27261      5.32744      1.35924         0.009686     -0.000000      0.004937
      2.76159      7.10326      1.35742        -0.002677     -0.009021      0.006466
      1.08282      3.55163     10.51440        -0.003524      0.001257     -0.006262
     -5.95138      5.32744     10.51622        -0.002037      0.000000     -0.007776
      1.08282      7.10326     10.51440        -0.003524     -0.001257     -0.006262
      1.42572      5.32744      4.70295        -0.001352     -0.000000      0.045839
      1.42572      1.77581      4.70295         0.005857     -0.001114      0.000053
      1.42572      8.87907      4.70295         0.005857      0.001114      0.000053
      2.79883      5.32745      7.83251         0.003604     -0.000000      0.012977
     -4.23538      7.10326      7.83433         0.002408      0.000307      0.003002
     -4.23538      3.55163      7.83433         0.002408     -0.000307      0.003002
 -----------------------------------------------------------------------------------
    total drift:                                0.002900     -0.015951     -0.005428
```

## Frequencies at the wave vectors that the supercell holds, in THz

(−0.333, −0.333, 0.000): 1.69 1.92 2.12 2.31 2.36 2.45 2.65 2.81 2.86 3.02 3.16 3.45 3.62 3.76 3.79 3.88 4.04 4.29 4.37 4.73 4.81 4.91 5.14 5.48 5.56 6.04 6.29 6.78 7.47 7.59 7.64 8.47 8.74 8.78 9.06 10.25 11.02 11.90 12.49 12.85 13.10 13.46 14.19 19.52 30.44
